# A pull to the peak of the stress for S46: FrMnCl3

Its self-consistent runs, the preliminary ones and those for corrections included. Energies and band edges depend on the cutoff and k-points, and different programs and functionals share no zero. A gap that is reported also takes in k-points off these meshes
| Program | Functional | Cutoff (eV) | Cell | Å³/atom | k-points | Energy (eV) | Band edges on its mesh (eV) | Pressure (GPa) | Largest force (eV/Å) |
| --- | --- | --- | --- | --- | --- | --- | --- | --- | --- |
| Our DFT code | r2scan+rvv10 (spin) | 500 | Fr4Mn4Cl12 | 28.669 | 10 | −87529.05196 | 4.7713 8.2784 | −0.316 | 0.1495 |
| Our DFT code | r2scan+rvv10 (spin) | 500 | Fr4Mn4Cl12 | 28.342 | 10 | −87529.09012 | 4.8934 8.3800 | −0.000 | 0.0007 |
| Our DFT code | r2scan+rvv10 (spin) | 500 | Fr4Mn4Cl12 | 28.342 | 38 | −87529.09020 | 4.8963 8.3585 | −0.000 | 0.0007 |
| Our DFT code | r2scan+rvv10 (spin) | 500 | Fr4Mn4Cl12 | 28.465 | 19 | −87529.08622 | 4.8553 8.3431 | −0.089 | 0.0015 |
| Our DFT code | r2scan+rvv10 (spin) | 500 | Fr4Mn4Cl12 | 28.751 | 19 | −87529.08060 | 4.7462 8.2490 | −0.274 | 0.0011 |
| Our DFT code | r2scan+rvv10 (spin) | 500 | Fr4Mn4Cl12 | 28.751 | 19 | −87529.07955 | 4.7454 8.2540 | −0.285 | 0.0007 |
| Our DFT code | r2scan+rvv10 (spin) | 500 | Fr4Mn4Cl12 | 28.464 | 19 | −87529.08016 | 4.8632 8.3533 | −0.104 | 0.0006 |
| Our DFT code | r2scan+rvv10 (spin) | 500 | Fr4Mn4Cl12 | 28.464 | 19 | −87529.08022 | 4.8547 8.3571 | −0.112 | 0.0009 |
| Our DFT code | r2scan+rvv10 (spin) | 500 | Fr4Mn4Cl12 | 28.464 | 19 | −87529.08150 | 4.8602 8.3530 | −0.103 | 0.0005 |
| Our DFT code | r2scan+rvv10 (spin) | 500 | Fr4Mn4Cl12 | 28.444 | 19 | −87529.08643 | 4.8634 8.3473 | −0.068 | 0.0002 |
| Our DFT code | r2scan+rvv10 (spin) | 500 | Fr4Mn4Cl12 | 28.733 | 19 | −87529.03517 | 4.7721 8.2588 | −0.191 | 0.0003 |
| Our DFT code | r2scan+rvv10 (spin) | 500 | Fr4Mn4Cl12 | 28.816 | 19 | −87529.03553 | 4.7378 8.2345 | −0.252 | 0.0019 |
| Our DFT code | r2scan+rvv10 (spin) | 500 | Fr4Mn4Cl12 | 28.809 | 19 | −87529.03555 | 4.7405 8.2364 | −0.248 | 0.0007 |
| Our DFT code | r2scan+rvv10 (spin) | 500 | Fr4Mn4Cl12 | 29.257 | 19 | −87528.89324 | 4.5925 8.1066 | −0.332 | 0.0004 |
| Our DFT code | r2scan+rvv10 (spin) | 500 | Fr4Mn4Cl12 | 29.411 | 19 | −87528.89473 | 4.5340 8.0607 | −0.443 | 0.0005 |
| Our DFT code | r2scan+rvv10 (spin) | 500 | Fr4Mn4Cl12 | 29.389 | 19 | −87528.89477 | 4.5432 8.0672 | −0.431 | 0.0017 |
| Our DFT code | r2scan+rvv10 (spin) | 500 | Fr4Mn4Cl12 | 29.934 | 19 | −87528.69260 | 4.3637 7.9148 | −0.492 | 0.0005 |
| Our DFT code | r2scan+rvv10 (spin) | 500 | Fr4Mn4Cl12 | 30.044 | 19 | −87528.69441 | 4.3242 7.8825 | −0.565 | 0.0009 |
| Our DFT code | r2scan+rvv10 (spin) | 500 | Fr4Mn4Cl12 | 30.029 | 19 | −87528.69453 | 4.3325 7.8867 | −0.552 | 0.0014 |
| Our DFT code | r2scan+rvv10 (spin) | 500 | Fr4Mn4Cl12 | 30.639 | 19 | −87528.45395 | 4.1393 7.7211 | −0.606 | 0.0003 |
| Our DFT code | r2scan+rvv10 (spin) | 500 | Fr4Mn4Cl12 | 30.716 | 19 | −87528.45591 | 4.1171 7.6987 | −0.646 | 0.0012 |
| Our DFT code | r2scan+rvv10 (spin) | 500 | Fr4Mn4Cl12 | 31.374 | 19 | −87528.20170 | 3.9187 7.5173 | −0.677 | 0.0019 |
| Our DFT code | r2scan+rvv10 (spin) | 500 | Fr4Mn4Cl12 | 31.345 | 19 | −87528.21416 | 3.9353 7.5224 | −0.674 | 0.0016 |
| Our DFT code | r2scan+rvv10 (spin) | 500 | Fr4Mn4Cl12 | 31.127 | 19 | −87528.22324 | 4.0135 7.5764 | −0.591 | 0.0004 |
| Our DFT code | r2scan+rvv10 (spin) | 500 | Fr4Mn4Cl12 | 31.104 | 19 | −87528.22319 | 4.0187 7.5831 | −0.577 | 0.0008 |
| Our DFT code | r2scan+rvv10 (spin) | 500 | Fr4Mn4Cl12 | 30.376 | 19 | −87528.57877 | 4.2239 7.7908 | −0.605 | 0.0019 |
| Our DFT code | r2scan+rvv10 (spin) | 500 | Fr4Mn4Cl12 | 30.922 | 19 | −87528.33389 | 4.0694 7.6371 | −0.592 | 0.0002 |
| Our DFT code | r2scan+rvv10 (spin) | 500 | Fr4Mn4Cl12 | 30.941 | 19 | −87528.33419 | 4.0623 7.6319 | −0.605 | 0.0017 |
| Our DFT code | r2scan+rvv10 (spin) | 500 | Fr4Mn4Cl12 | 30.547 | 19 | −87528.51810 | 4.1701 7.7443 | −0.626 | 0.0008 |
| Our DFT code | r2scan+rvv10 (spin) | 500 | Fr4Mn4Cl12 | 30.832 | 19 | −87528.39348 | 4.0915 7.6652 | −0.625 | 0.0007 |
